# Powder patterns and thermal motion: K3RbV8Ag3AuO24, polymorph S722

DFT here is VASP in r²SCAN+rVV10.

The nominal charges in K3RbV8Ag3AuO24 are K +1, Rb +1, V +5, Ag +1, Au +1 and O -2.

Conventional cell of polymorph S722 in DFT, without thermal expansion
| Space group | a (Å) | b | c | α (°) | β | γ |
| --- | --- | --- | --- | --- | --- | --- |
| P1 | 8.985 | 9.227 | 9.429 | 109.1 | 114.5 | 102.5 |

Its highest X-ray peaks from 2θ = 3.1° to 70°, simulated for a wavelength of 1.5406 Å and lines 0.12° wide, each given by the reflection that adds the most at its top
| h k l | d (Å) | 2θ (°) | Peak's height (highest = 100) |
| --- | --- | --- | --- |
| 0 1 0 | 7.953 | 11.12 | 53 |
| 1 0 −1 | 7.721 | 11.45 | 47 |
| 1 1 1 | 3.175 | 28.08 | 86 |
| 1 1 −3 | 3.135 | 28.45 | 94 |
| 1 −3 1 | 3.041 | 29.34 | 56 |
| 2 2 −2 | 2.848 | 31.39 | 100 |

Limits and warnings
Texture, absorption, anomalous scattering and diffuse scattering are left out.
The peaks' angles have no error bar, since the learned potential's relaxed structure is too far from DFT's for their lines to be compared.
No thermal factors or expansion could be calculated for S722, since too many of its interpolated phonons in the learned potential are imaginary.
